# Self-consistent phonons for F1-1: NaCuAgAuO2

Its self-consistent runs, the preliminary ones and those for corrections included. Energies and band edges depend on the cutoff and k-points, and different programs and functionals share no zero
| Program | Functional | Cutoff (eV) | Cell | Å³/atom | k-points | Energy (eV) | Pressure (GPa) | Largest force (eV/Å) |
| --- | --- | --- | --- | --- | --- | --- | --- | --- |
| Our DFT code | r2scan+rvv10 (spin) | 500 | Na4Ag4Cu4Au4O8 | 13.178 | 12 | −120067.71213 | −0.014 | 0.1457 |
| Our DFT code | r2scan+rvv10 (spin) | 500 | Na4Ag4Cu4Au4O8 | 13.211 | 40 | −120067.70002 | 0.010 | 0.0071 |
| Our DFT code | r2scan+rvv10 (spin) | 500 | Na4Ag4Cu4Au4O8 | 13.211 | 83 | −120067.70832 | 0.021 | 0.0141 |
| Our DFT code | r2scan+rvv10 (spin) | 500 | Na4Ag4Cu4Au4O8 | 13.211 | 48 | −120067.69748 | 0.047 | 0.0342 |
| Our DFT code | r2scan+rvv10 (spin) | 500 | Na16Ag16Cu16Au16O32 | 13.784 | 12 | −480260.11289 | −0.903 | 3.6097 |
| Our DFT code | r2scan+rvv10 (spin) | 500 | Na16Ag16Cu16Au16O32 | 13.784 | 12 | −480259.77857 | −0.950 | 4.3198 |
| Our DFT code | r2scan+rvv10 (spin) | 500 | Na16Ag16Cu16Au16O32 | 13.784 | 12 | −480259.13600 | −0.926 | 4.4173 |
| Our DFT code | r2scan+rvv10 (spin) | 500 | Na16Ag16Cu16Au16O32 | 13.784 | 12 | −480259.38326 | −1.178 | 3.6813 |
| Our DFT code | r2scan+rvv10 (spin) | 500 | Na16Ag16Cu16Au16O32 | 13.784 | 12 | −480261.50746 | −1.229 | 3.2350 |
| Our DFT code | r2scan+rvv10 (spin) | 500 | Na16Ag16Cu16Au16O32 | 13.784 | 12 | −480259.86415 | −1.268 | 3.6771 |
| Our DFT code | r2scan+rvv10 (spin) | 500 | Na16Ag16Cu16Au16O32 | 13.784 | 12 | −480258.51997 | 0.727 | 4.6151 |
| Our DFT code | r2scan+rvv10 (spin) | 500 | Na16Ag16Cu16Au16O32 | 13.784 | 12 | −480259.62921 | −0.802 | 4.0889 |
| Our DFT code | r2scan+rvv10 (spin) | 500 | Na16Ag16Cu16Au16O32 | 13.784 | 12 | −480258.86122 | 0.530 | 3.6325 |
| Our DFT code | r2scan+rvv10 (spin) | 500 | Na16Ag16Cu16Au16O32 | 13.784 | 12 | −480258.15779 | −0.006 | 5.3887 |
| Our DFT code | r2scan+rvv10 (spin) | 500 | Na16Ag16Cu16Au16O32 | 13.784 | 12 | −480258.51752 | −0.371 | 5.6742 |
| Our DFT code | r2scan+rvv10 (spin) | 500 | Na16Ag16Cu16Au16O32 | 13.784 | 12 | −480260.06044 | −1.268 | 3.9783 |
| Our DFT code | r2scan+rvv10 (spin) | 500 | Na16Ag16Cu16Au16O32 | 13.784 | 12 | −480258.91662 | −0.902 | 4.6617 |
| Our DFT code | r2scan+rvv10 (spin) | 500 | Na16Ag16Cu16Au16O32 | 13.784 | 12 | −480261.00346 | −1.110 | 3.7151 |
